# A search for the full decomposition for S1: CsZnCuF4

Its self-consistent runs, the preliminary ones and those for corrections included. Energies and band edges depend on the cutoff and k-points, and different programs and functionals share no zero
| Program | Functional | Cutoff (eV) | Cell | Å³/atom | k-points | Energy (eV) | Pressure (GPa) | Largest force (eV/Å) |
| --- | --- | --- | --- | --- | --- | --- | --- | --- |
| VASP | r2scan+rvv10 (spin) | 500 | Zn2F4 | 11.515 | 15 | −43.90478 |  | 0.0088 |
| VASP | r2scan+rvv10 | 600 | Zn2F4 | 11.451 | 12 | −43.88317 | −0.113 | 0.0015 |
| VASP | r2scan+rvv10 | 600 | Zn2F4 | 11.451 | 42 | −43.88317 | −0.103 | 0.0016 |
| VASP | r2scan+rvv10 (spin) | 500 | Cs2Cu2F6 | 16.271 | 6 | −114.24222 |  | 0.2403 |
| VASP | r2scan+rvv10 (spin) | 600 | Cs2Cu2F6 | 15.713 | 6 | −114.24158 | 0.119 | 0.0322 |
| VASP | r2scan+rvv10 (spin) | 600 | Cs2Cu2F6 | 15.713 | 21 | −114.24237 | 0.111 | 0.0344 |
| VASP | r2scan+rvv10 | 500 | Cs2Cu2F6 | 15.713 | 12 | −113.78555 |  | 0.1536 |
| VASP | r2scan+rvv10 (spin) | 500 | Cs2Cu2F6 | 15.713 | 12 | −114.27280 |  | 0.0201 |
| VASP | r2scan+rvv10 (spin) | 500 | Cs2Cu2F6 | 15.713 | 12 | −114.39454 |  | 0.0826 |
| VASP | r2scan+rvv10 (spin) | 500 | Cs4Cu4F12 | 15.713 | 10 | −228.82531 |  | 0.0356 |
| VASP | r2scan+rvv10 (spin) | 500 | Cs2Cu2F6 | 15.713 | 13 | −114.27489 |  | 0.0209 |
| VASP | r2scan+rvv10 (spin) | 500 | Cs4Cu4F12 | 15.713 | 10 | −228.54831 |  | 0.0244 |
| VASP | r2scan+rvv10 (spin) | 600 | Cs4Cu4F12 | 15.713 | 15 | −228.75810 | −0.278 | 0.0448 |
| VASP | r2scan+rvv10 (spin) | 500 | Cs3Zn3F9 | 16.471 | 5 | −172.07350 |  | 0.0624 |
| VASP | r2scan+rvv10 | 600 | Cs3Zn3F9 | 16.168 | 4 | −172.04168 | 0.020 | 0.0035 |
| VASP | r2scan+rvv10 | 600 | Cs3Zn3F9 | 16.168 | 16 | −172.04210 | 0.020 | 0.0046 |
| VASP | r2scan+rvv10 (spin) | 500 | Zn16Cu10 | 12.811 | 4 | −244.82243 |  | 0.0563 |
| VASP | r2scan+rvv10 | 600 | Zn16Cu10 | 12.683 | 4 | −244.75233 | −0.140 | 0.0087 |
| VASP | r2scan+rvv10 (spin) | 500 | Zn16Cu10 | 12.683 | 10 | −244.57346 |  | 0.0370 |
| VASP | r2scan+rvv10 | 500 | Zn16Cu10 | 12.683 | 10 | −244.57346 |  | 0.0363 |
| VASP | r2scan+rvv10 | 600 | Zn16Cu10 | 12.683 | 16 | −244.63497 | −1.057 | 0.0335 |
| VASP | r2scan+rvv10 (spin) | 500 | Zn1Cu3 | 11.938 | 10 | −40.52595 |  | 0.0000 |
| VASP | r2scan+rvv10 | 600 | Zn1Cu3 | 11.752 | 19 | −40.42472 | −0.020 | 0.0000 |
| VASP | r2scan+rvv10 (spin) | 500 | Zn1Cu3 | 11.752 | 28 | −40.46678 |  | 0.0000 |
| VASP | r2scan+rvv10 | 500 | Zn1Cu3 | 11.752 | 28 | −40.46678 |  | 0.0000 |
| VASP | r2scan+rvv10 | 600 | Zn1Cu3 | 11.752 | 110 | −40.44396 | −0.057 | 0.0000 |
| VASP | r2scan+rvv10 (spin) | 500 | Zn1Cu1 | 12.419 | 19 | −19.31368 |  | 0.0000 |
| VASP | r2scan+rvv10 | 600 | Zn1Cu1 | 12.251 | 40 | −19.27826 | −0.009 | 0.0000 |
| VASP | r2scan+rvv10 (spin) | 500 | Zn1Cu1 | 12.251 | 70 | −19.26603 |  | 0.0000 |
| VASP | r2scan+rvv10 | 500 | Zn1Cu1 | 12.251 | 70 | −19.26603 |  | 0.0000 |
| VASP | r2scan+rvv10 | 600 | Zn1Cu1 | 12.251 | 168 | −19.26193 | 0.319 | 0.0000 |
